# A shear to the peak of the stress for F1-1: Sr3Sn2Mo7O28

Its self-consistent runs, the preliminary ones and those for corrections included. Energies and band edges depend on the cutoff and k-points, and different programs and functionals share no zero. A gap that is reported also takes in k-points off these meshes
| Program | Functional | Cutoff (eV) | Cell | Å³/atom | k-points | Energy (eV) | Band edges on its mesh (eV) | Pressure (GPa) | Largest force (eV/Å) |
| --- | --- | --- | --- | --- | --- | --- | --- | --- | --- |
| Our DFT code | r2scan+rvv10 | 500 | Sr3Sn2Mo7O28 | 12.842 | 10 | −73428.58209 | 7.2512 10.0907 | −0.004 | 0.0036 |
| Our DFT code | r2scan+rvv10 | 500 | Sr3Sn2Mo7O28 | 12.842 | 42 | −73428.58217 | 7.2512 10.0712 | −0.003 | 0.0045 |
| Our DFT code | r2scan+rvv10 | 500 | Sr3Sn2Mo7O28 | 12.842 | 22 | −73428.57533 | 7.2534 10.0659 | 0.003 | 0.0011 |
| Our DFT code | r2scan+rvv10 | 500 | Sr3Sn2Mo7O28 | 12.970 | 22 | −73428.54678 | 7.1125 9.9287 | −0.926 | 0.0012 |
| Our DFT code | r2scan+rvv10 | 500 | Sr3Sn2Mo7O28 | 12.970 | 22 | −73428.54230 | 7.1193 9.9396 | −1.038 | 0.0009 |
| Our DFT code | r2scan+rvv10 | 500 | Sr3Sn2Mo7O28 | 12.970 | 22 | −73428.55178 | 7.1345 9.9356 | −0.966 | 0.0018 |
| Our DFT code | r2scan+rvv10 | 500 | Sr3Sn2Mo7O28 | 12.842 | 22 | −73428.57108 | 7.2552 10.0691 | −0.024 | 0.0011 |
| Our DFT code | r2scan+rvv10 | 500 | Sr3Sn2Mo7O28 | 12.842 | 22 | −73428.56732 | 7.2591 10.0676 | 0.008 | 0.0011 |
| Our DFT code | r2scan+rvv10 | 500 | Sr3Sn2Mo7O28 | 12.842 | 22 | −73428.57597 | 7.2534 10.0659 | 0.002 | 0.0008 |
| Our DFT code | r2scan+rvv10 | 500 | Sr3Sn2Mo7O28 | 12.842 | 22 | −73428.57597 | 7.2532 10.0659 | 0.000 | 0.0010 |
| Our DFT code | r2scan+rvv10 | 500 | Sr3Sn2Mo7O28 | 12.842 | 22 | −73428.48775 | 7.2605 10.0741 | −0.071 | 0.0009 |
| Our DFT code | r2scan+rvv10 | 500 | Sr3Sn2Mo7O28 | 12.831 | 22 | −73428.48802 | 7.2714 10.0854 | 0.016 | 0.0021 |
| Our DFT code | r2scan+rvv10 | 500 | Sr3Sn2Mo7O28 | 12.833 | 22 | −73428.48805 | 7.2691 10.0828 | −0.002 | 0.0020 |
| Our DFT code | r2scan+rvv10 | 500 | Sr3Sn2Mo7O28 | 12.821 | 22 | −73428.24569 | 7.2964 10.0979 | −0.138 | 0.0009 |
| Our DFT code | r2scan+rvv10 | 500 | Sr3Sn2Mo7O28 | 12.802 | 22 | −73428.24664 | 7.3133 10.1148 | 0.020 | 0.0009 |
| Our DFT code | r2scan+rvv10 | 500 | Sr3Sn2Mo7O28 | 12.805 | 22 | −73428.24661 | 7.3112 10.1126 | 0.002 | 0.0011 |
| Our DFT code | r2scan+rvv10 | 500 | Sr3Sn2Mo7O28 | 12.776 | 22 | −73427.85172 | 7.3521 10.1417 | −0.032 | 0.0018 |
| Our DFT code | r2scan+rvv10 | 500 | Sr3Sn2Mo7O28 | 12.778 | 22 | −73427.86300 | 7.3585 10.1423 | −0.002 | 0.0017 |
| Our DFT code | r2scan+rvv10 | 500 | Sr3Sn2Mo7O28 | 12.777 | 22 | −73427.86226 | 7.3584 10.1432 | −0.007 | 0.0013 |
| Our DFT code | r2scan+rvv10 | 500 | Sr3Sn2Mo7O28 | 12.747 | 22 | −73427.31319 | 7.4026 10.1791 | 0.159 | 0.0013 |
| Our DFT code | r2scan+rvv10 | 500 | Sr3Sn2Mo7O28 | 12.774 | 22 | −73427.33867 | 7.3920 10.1417 | 0.049 | 0.0014 |
| Our DFT code | r2scan+rvv10 | 500 | Sr3Sn2Mo7O28 | 12.793 | 22 | −73427.34964 | 7.3781 10.1105 | −0.076 | 0.0018 |
| Our DFT code | r2scan+rvv10 | 500 | Sr3Sn2Mo7O28 | 12.784 | 22 | −73427.34822 | 7.3864 10.1217 | −0.004 | 0.0020 |
| Our DFT code | r2scan+rvv10 | 500 | Sr3Sn2Mo7O28 | 12.790 | 22 | −73428.07602 | 7.3355 10.1281 | −0.000 | 0.0021 |
| Our DFT code | r2scan+rvv10 | 500 | Sr3Sn2Mo7O28 | 12.790 | 22 | −73428.07580 | 7.3351 10.1279 | 0.001 | 0.0006 |
| Our DFT code | r2scan+rvv10 | 500 | Sr3Sn2Mo7O28 | 12.780 | 22 | −73427.60576 | 7.3753 10.1435 | −0.107 | 0.0014 |
| Our DFT code | r2scan+rvv10 | 500 | Sr3Sn2Mo7O28 | 12.763 | 22 | −73427.60611 | 7.3826 10.1599 | 0.013 | 0.0016 |
| Our DFT code | r2scan+rvv10 | 500 | Sr3Sn2Mo7O28 | 12.770 | 22 | −73427.73908 | 7.3705 10.1517 | −0.002 | 0.0010 |
| Our DFT code | r2scan+rvv10 | 500 | Sr3Sn2Mo7O28 | 12.757 | 22 | −73427.46638 | 7.3956 10.1681 | 0.063 | 0.0055 |
| Our DFT code | r2scan+rvv10 | 500 | Sr3Sn2Mo7O28 | 12.764 | 22 | −73427.46786 | 7.3903 10.1610 | 0.008 | 0.0082 |
